# The removal of an element for S1: K3CrB2O6

Its self-consistent runs, the preliminary ones and those for corrections included. Energies and band edges depend on the cutoff and k-points, and different programs and functionals share no zero
| Program | Functional | Cutoff (eV) | Cell | Å³/atom | k-points | Energy (eV) | Pressure (GPa) | Largest force (eV/Å) |
| --- | --- | --- | --- | --- | --- | --- | --- | --- |
| VASP | r2scan+rvv10 (spin) | 500 | Cr2B4O12 | 19.058 | 8 | −162.43494 |  | 0.6976 |
| VASP | r2scan+rvv10 (spin) | 600 | Cr2B4O12 | 14.080 | 12 | −165.67358 | 2.175 | 2.0544 |
| VASP | r2scan+rvv10 (spin) | 600 | Cr2B4O12 | 13.766 | 15 | −166.32110 | −0.083 | 0.1003 |
| VASP | r2scan+rvv10 (spin) | 600 | Cr2B4O12 | 13.743 | 16 | −166.32155 | 0.066 | 0.0116 |
| VASP | r2scan+rvv10 (spin) | 600 | Cr2B4O12 | 11.767 | 16 | −166.39217 | −0.054 | 0.0145 |
| VASP | r2scan+rvv10 | 600 | Cr2B4O12 | 11.795 | 17 | −166.39814 | 0.001 | 0.0060 |
| VASP | r2scan+rvv10 (spin) | 500 | Cr2B4O12 | 17.692 | 9 | −158.88575 |  | 2.0934 |
| VASP | r2scan+rvv10 (spin) | 600 | Cr2B4O12 | 12.470 | 12 | −163.23258 | 0.345 | 0.3469 |
| VASP | r2scan+rvv10 (spin) | 600 | Cr2B4O12 | 12.358 | 16 | −164.82357 | 0.129 | 1.8871 |
| VASP | r2scan+rvv10 (spin) | 600 | Cr2B4O12 | 14.201 | 15 | −166.31102 | −0.111 | 0.1121 |
| VASP | r2scan+rvv10 (spin) | 600 | Cr2B4O12 | 14.084 | 14 | −166.31510 | 0.009 | 0.0256 |
| VASP | r2scan+rvv10 (spin) | 600 | Cr2B4O12 | 14.041 | 14 | −166.31536 | 0.042 | 0.0335 |
| VASP | r2scan+rvv10 | 600 | Cr2B4O12 | 14.060 | 9 | −166.31600 | 0.007 | 0.0176 |
| VASP | r2scan+rvv10 | 600 | Cr2B4O12 | 11.795 | 33 | −166.39814 | −0.006 | 0.0046 |
| VASP | r2scan+rvv10 | 600 | Cr2B4O12 | 14.060 | 30 | −166.31621 | −0.001 | 0.0182 |
| VASP | r2scan+rvv10 (spin) | 500 | Cr2B4O12 | 17.692 | 20 | −158.88686 |  | 2.0885 |
| VASP | r2scan+rvv10 (spin) | 500 | Cr2B4O12 | 17.692 | 20 | −158.66669 |  | 2.1623 |
| VASP | r2scan+rvv10 | 500 | Cr2B4O12 | 14.060 | 9 | −166.25999 |  | 0.0466 |
| VASP | r2scan+rvv10 (spin) | 500 | Cr4B8O24 | 17.692 | 16 | −317.61760 |  | 2.1293 |
| VASP | r2scan+rvv10 (spin) | 500 | Cr2B4O12 | 17.692 | 24 | −158.89254 |  | 2.0881 |
| VASP | r2scan+rvv10 (spin) | 600 | Cr2B4O12 | 13.348 | 17 | −163.14864 | −0.156 | 0.1103 |
| VASP | r2scan+rvv10 (spin) | 600 | Cr2B4O12 | 13.631 | 16 | −163.17507 | −0.000 | 0.0192 |
| VASP | r2scan+rvv10 (spin) | 600 | Cr2B4O12 | 13.631 | 28 | −163.26756 | −0.217 | 0.4236 |
| VASP | r2scan+rvv10 (spin) | 600 | Cr2B4O12 | 12.002 | 28 | −164.90556 | −4.611 | 2.3105 |
| VASP | r2scan+rvv10 (spin) | 600 | Cr2B4O12 | 11.750 | 28 | −166.16861 | −0.007 | 0.0261 |
| VASP | r2scan+rvv10 (spin) | 500 | O8 | 12.975 | 12 | −45.84282 |  | 0.6843 |
| VASP | r2scan+rvv10 (spin) | 600 | O8 | 16.454 | 12 | −46.56325 | 0.070 | 0.0352 |
| VASP | r2scan+rvv10 (spin) | 600 | O8 | 16.393 | 9 | −46.56359 | 0.007 | 0.0042 |
| VASP | r2scan+rvv10 | 500 | O8 | 16.393 | 9 | −40.87265 |  | 0.2181 |
| VASP | r2scan+rvv10 (spin) | 500 | O8 | 16.393 | 9 | −46.54343 |  | 0.1065 |
| VASP | r2scan+rvv10 (spin) | 500 | O8 | 16.393 | 9 | −46.54144 |  | 0.0978 |
| VASP | r2scan+rvv10 (spin) | 500 | O16 | 16.393 | 9 | −93.06973 |  | 0.0946 |
| VASP | r2scan+rvv10 (spin) | 500 | O16 | 16.393 | 10 | −93.08538 |  | 0.0902 |
| VASP | r2scan+rvv10 (spin) | 600 | O8 | 16.393 | 26 | −46.56325 | −0.108 | 0.0045 |
| VASP | r2scan+rvv10 (spin) | 500 | O8 | 12.975 | 24 | −45.84319 |  | 0.6848 |
| VASP | r2scan+rvv10 (spin) | 500 | O8 | 12.975 | 24 | −46.15198 |  | 0.6853 |
| VASP | r2scan+rvv10 (spin) | 500 | O16 | 12.975 | 22 | −92.15458 |  | 0.7489 |
| VASP | r2scan+rvv10 (spin) | 500 | B6O9 | 9.215 | 12 | −134.32141 |  | 0.0608 |
| VASP | r2scan+rvv10 | 600 | B6O9 | 8.861 | 7 | −134.36670 | −0.094 | 0.0181 |
| VASP | r2scan+rvv10 | 600 | B6O9 | 8.861 | 28 | −134.36687 | −0.130 | 0.0183 |
| VASP | r2scan+rvv10 (spin) | 500 | Cr2O4 | 9.446 | 15 | −69.44684 |  | 0.5802 |
| VASP | r2scan+rvv10 (spin) | 600 | Cr2O4 | 9.347 | 24 | −69.55404 | 0.156 | 0.0104 |
| VASP | r2scan+rvv10 | 500 | Cr2O4 | 9.347 | 36 | −67.06453 |  | 0.4733 |
| VASP | r2scan+rvv10 (spin) | 500 | Cr2O4 | 9.347 | 36 | −69.50842 |  | 0.0402 |
| VASP | r2scan+rvv10 (spin) | 500 | Cr2O4 | 9.347 | 36 | −69.07031 |  | 0.0189 |
| VASP | r2scan+rvv10 (spin) | 500 | Cr4O8 | 9.347 | 27 | −138.33828 |  | 0.5509 |
| VASP | r2scan+rvv10 (spin) | 500 | Cr2O4 | 9.347 | 36 | −69.50250 |  | 0.0164 |
| VASP | r2scan+rvv10 (spin) | 500 | Cr4O8 | 9.347 | 28 | −138.38355 |  | 0.1858 |
| VASP | r2scan+rvv10 (spin) | 500 | Cr4O8 | 9.347 | 20 | −138.32255 |  | 0.5491 |
| VASP | r2scan+rvv10 (spin) | 500 | Cr2O4 | 10.667 | 33 | −68.79815 |  | 0.2759 |
| VASP | r2scan+rvv10 (spin) | 500 | Cr2O4 | 10.667 | 33 | −68.33418 |  | 0.6180 |
| VASP | r2scan+rvv10 (spin) | 500 | Cr4O8 | 10.667 | 18 | −136.88035 |  | 0.5672 |
| VASP | r2scan+rvv10 (spin) | 600 | Cr4O8 | 9.329 | 15 | −138.52760 | 0.025 | 0.0086 |
| VASP | r2scan+rvv10 (spin) | 600 | Cr2O4 | 9.347 | 90 | −69.55144 | 0.164 | 0.0389 |
| VASP | r2scan+rvv10 (spin) | 600 | Cr4O8 | 9.329 | 50 | −138.52611 | 0.014 | 0.0126 |
| VASP | r2scan+rvv10 (spin) | 500 | Cr2B4O12 | 16.114 | 8 | −166.10802 |  | 1.1203 |
| VASP | r2scan+rvv10 | 600 | Cr2B4O12 | 12.947 | 6 | −167.27182 | 0.318 | 0.3251 |
| VASP | r2scan+rvv10 | 600 | Cr2B4O12 | 13.584 | 8 | −167.36289 | 0.010 | 0.0300 |
| VASP | r2scan+rvv10 | 600 | Cr2B4O12 | 13.574 | 8 | −167.36304 | 0.016 | 0.0066 |
| VASP | r2scan+rvv10 (spin) | 500 | Cr2B4O12 | 14.060 | 9 | −166.26015 |  | 0.0450 |
| VASP | r2scan+rvv10 | 600 | Cr2B4O12 | 14.028 | 8 | −166.31946 | −0.018 | 0.0228 |
| VASP | r2scan+rvv10 | 600 | Cr2B4O12 | 14.060 | 14 | −166.31617 | 0.011 | 0.0172 |
